# HSE06 in a strained film for S1: Ba2Ge3Br16

Its self-consistent runs, the preliminary ones and those for corrections included. Energies and band edges depend on the cutoff and k-points, and different programs and functionals share no zero. A gap that is reported also takes in k-points off these meshes
| Program | Functional | Cutoff (eV) | Cell | Å³/atom | k-points | Energy (eV) | Band edges on its mesh (eV) | Pressure (GPa) | Largest force (eV/Å) |
| --- | --- | --- | --- | --- | --- | --- | --- | --- | --- |
| Our DFT code | r2scan+rvv10 | 500 | Ba4Ge6Br32 | 35.648 | 18 | −139035.55815 | 1.5792 4.2405 | −0.048 | 0.0009 |
| Our DFT code | r2scan+rvv10 | 500 | Ba4Ge6Br32 | 36.006 | 18 | −139035.54469 | 1.4903 4.1561 | −0.157 | 0.0010 |
| Our DFT code | r2scan+rvv10 | 500 | Ba4Ge6Br32 | 36.006 | 18 | −139035.54591 | 1.4904 4.1666 | −0.141 | 0.0007 |
| Our DFT code | r2scan+rvv10 | 500 | Ba4Ge6Br32 | 36.006 | 18 | −139035.54745 | 1.4924 4.1598 | −0.134 | 0.0016 |
| Our DFT code | r2scan+rvv10 | 500 | Ba4Ge6Br32 | 35.648 | 18 | −139035.55515 | 1.5821 4.2405 | −0.047 | 0.0009 |
| Our DFT code | r2scan+rvv10 | 500 | Ba4Ge6Br32 | 35.648 | 18 | −139035.55148 | 1.6001 4.2369 | −0.053 | 0.0014 |
| Our DFT code | r2scan+rvv10 | 500 | Ba4Ge6Br32 | 35.648 | 18 | −139035.55122 | 1.5831 4.2388 | −0.047 | 0.0019 |
| Our DFT code | r2scan+rvv10 | 500 | Ba4Ge6Br32 | 35.438 | 18 | −139035.55659 | 1.6437 4.2870 | 0.022 | 0.0008 |
| Our DFT code | r2scan+rvv10 | 500 | Ba4Ge6Br32 | 35.860 | 18 | −139035.55017 | 1.5253 4.1940 | −0.114 | 0.0013 |
| Our DFT code | hse06 | 500 | Ba4Ge6Br32 | 35.648 | 3 | −138760.40237 | 1.1826 4.5903 |  |  |
| Our DFT code | r2scan+rvv10 | 500 | Ba4Ge6Br32 | 35.438 | 5 | −139035.55620 | 1.6437 4.2870 |  |  |
| Our DFT code | r2scan+rvv10 | 500 | Ba4Ge6Br32 | 35.648 | 5 | −139035.55780 | 1.5793 4.2405 |  |  |
| Our DFT code | r2scan+rvv10 | 500 | Ba4Ge6Br32 | 35.860 | 5 | −139035.54988 | 1.5240 4.1940 |  |  |
| Our DFT code | hse06 | 500 | Ba4Ge6Br32 | 35.438 | 3 | −138760.35214 | 1.2611 4.6448 |  |  |
| Our DFT code | hse06 | 500 | Ba4Ge6Br32 | 35.648 | 3 | −138760.41055 | 1.1960 4.5985 |  |  |
| Our DFT code | hse06 | 500 | Ba4Ge6Br32 | 35.860 | 3 | −138760.45937 | 1.1349 4.5521 |  |  |
